# A search for the first reaction for F2-1: Na13Li5Cu4Ag2Cl24

Its self-consistent runs, the preliminary ones and those for corrections included. Energies and band edges depend on the cutoff and k-points, and different programs and functionals share no zero
| Program | Functional | Cutoff (eV) | Cell | Å³/atom | k-points | Energy (eV) | Pressure (GPa) | Largest force (eV/Å) |
| --- | --- | --- | --- | --- | --- | --- | --- | --- |
| VASP | r2scan+rvv10 (spin) | 500 | Ag1Cl1 | 21.444 | 10 | −25.80402 |  | 0.0000 |
| VASP | r2scan+rvv10 | 600 | Ag1Cl1 | 20.829 | 8 | −25.82017 | 0.029 | 0.0000 |
| VASP | r2scan+rvv10 | 600 | Ag1Cl1 | 20.829 | 29 | −25.83056 | 0.046 | 0.0000 |
| VASP | r2scan+rvv10 (spin) | 500 | Cl4Cu3 | 20.841 | 8 | −59.62369 |  | 0.0148 |
| VASP | r2scan+rvv10 | 600 | Cl4Cu3 | 20.210 | 12 | −59.58396 | −0.015 | 0.0041 |
| VASP | r2scan+rvv10 (spin) | 500 | Cl4Cu3 | 20.210 | 18 | −59.60930 |  | 0.0197 |
| VASP | r2scan+rvv10 | 500 | Cl4Cu3 | 20.210 | 18 | −59.59861 |  | 0.0186 |
| VASP | r2scan+rvv10 (spin) | 500 | Cl4Cu3 | 20.210 | 18 | −59.60930 |  | 0.0210 |
| VASP | r2scan+rvv10 (spin) | 500 | Cl4Cu3 | 20.210 | 21 | −59.60930 |  | 0.0203 |
| VASP | r2scan+rvv10 (spin) | 600 | Cl4Cu3 | 20.210 | 48 | −59.61347 | 0.206 | 0.0221 |
| VASP | r2scan+rvv10 (spin) | 500 | Li1Cl1 | 16.998 | 10 | −14.03082 |  | 0.0000 |
| VASP | r2scan+rvv10 | 600 | Li1Cl1 | 16.451 | 10 | −14.03993 | −0.006 | 0.0000 |
| VASP | r2scan+rvv10 | 600 | Li1Cl1 | 16.451 | 35 | −14.04104 | 0.012 | 0.0000 |
| VASP | r2scan+rvv10 (spin) | 500 | Na1Cl1 | 21.943 | 10 | −13.30872 |  | 0.0000 |
| VASP | r2scan+rvv10 | 600 | Na1Cl1 | 21.407 | 8 | −13.31157 | 0.001 | 0.0000 |
| VASP | r2scan+rvv10 | 600 | Na1Cl1 | 21.407 | 22 | −13.31332 | 0.087 | 0.0000 |
| VASP | r2scan+rvv10 (spin) | 500 | Cu1Cl2 | 23.128 | 25 | −24.36504 |  | 0.0871 |
| VASP | r2scan+rvv10 (spin) | 600 | Cu1Cl2 | 21.178 | 25 | −24.38651 | 0.010 | 0.0034 |
| VASP | r2scan+rvv10 (spin) | 600 | Cu1Cl2 | 21.162 | 25 | −24.38641 | 0.023 | 0.0008 |
| VASP | r2scan+rvv10 (spin) | 600 | Cu1Cl2 | 21.162 | 138 | −24.38654 | 0.097 | 0.0012 |
| VASP | r2scan+rvv10 | 500 | Cu1Cl2 | 21.162 | 41 | −24.13632 |  | 0.0253 |
| VASP | r2scan+rvv10 (spin) | 500 | Cu1Cl2 | 21.162 | 41 | −24.38835 |  | 0.0021 |
| VASP | r2scan+rvv10 (spin) | 500 | Cu2Cl4 | 21.162 | 34 | −48.74661 |  | 0.0020 |
| VASP | r2scan+rvv10 (spin) | 500 | Cu2Cl4 | 21.162 | 25 | −48.77505 |  | 0.0049 |
| VASP | r2scan+rvv10 (spin) | 500 | Cu2Cl4 | 21.162 | 32 | −48.78576 |  | 0.0073 |
| VASP | r2scan+rvv10 (spin) | 500 | Cu1Cl2 | 21.162 | 60 | −24.38832 |  | 0.0017 |
| VASP | r2scan+rvv10 (spin) | 500 | Cu2Cl4 | 21.162 | 37 | −48.75330 |  | 0.0093 |
| VASP | r2scan+rvv10 (spin) | 500 | Cu1Cl2 | 21.162 | 46 | −24.38838 |  | 0.0021 |
| VASP | r2scan+rvv10 (spin) | 600 | Cu2Cl4 | 21.162 | 58 | −48.78256 | 0.056 | 0.0099 |
| VASP | r2scan+rvv10 (spin) | 500 | Cu2O2 | 10.677 | 42 | −35.73753 |  | 0.0055 |
| VASP | r2scan+rvv10 (spin) | 600 | Cu2O2 | 10.638 | 57 | −35.72753 | −0.045 | 0.0028 |
| VASP | r2scan+rvv10 | 500 | Cu2O2 | 10.638 | 86 | −35.61277 |  | 0.0047 |
| VASP | r2scan+rvv10 (spin) | 500 | Cu2O2 | 10.638 | 86 | −35.73979 |  | 0.0046 |
| VASP | r2scan+rvv10 (spin) | 500 | Cu2O2 | 10.638 | 86 | −35.78829 |  | 0.0045 |
| VASP | r2scan+rvv10 (spin) | 500 | Cu4O4 | 10.638 | 48 | −71.57900 |  | 0.0021 |
| VASP | r2scan+rvv10 (spin) | 500 | Cu4O4 | 10.638 | 48 | −71.57279 |  | 0.0023 |
| VASP | r2scan+rvv10 (spin) | 500 | Cu4O4 | 10.638 | 50 | −71.60524 |  | 0.1669 |
| VASP | r2scan+rvv10 (spin) | 500 | Cu2O2 | 10.638 | 95 | −35.73916 |  | 0.0037 |
| VASP | r2scan+rvv10 (spin) | 500 | Cu8O8 | 10.638 | 24 | −143.19536 |  | 0.0030 |
| VASP | r2scan+rvv10 (spin) | 500 | Cu4O4 | 10.638 | 44 | −71.63951 |  | 0.0031 |
| VASP | r2scan+rvv10 (spin) | 500 | Cu2O2 | 10.638 | 88 | −35.73870 |  | 0.0046 |
| VASP | r2scan+rvv10 (spin) | 600 | Cu4O4 | 10.656 | 21 | −71.61366 | 0.119 | 0.0061 |
| VASP | r2scan+rvv10 | 600 | Cu2O2 | 10.624 | 57 | −35.60778 | −0.084 | 0.0118 |
| VASP | r2scan+rvv10 (spin) | 600 | Cu4O4 | 10.656 | 58 | −71.61347 | −0.109 | 0.0073 |
| VASP | r2scan+rvv10 | 600 | Cu2O2 | 10.624 | 694 | −35.60685 | −0.053 | 0.0123 |
| VASP | r2scan+rvv10 (spin) | 500 | Cu7Cl1O8 | 11.175 | 4 | −138.03814 |  | 0.0818 |
| VASP | r2scan+rvv10 (spin) | 600 | Cu7Cl1O8 | 11.144 | 8 | −137.99907 | 0.004 | 0.0029 |
| VASP | r2scan+rvv10 | 500 | Cu7Cl1O8 | 11.144 | 8 | −138.02467 |  | 0.0224 |
| VASP | r2scan+rvv10 (spin) | 500 | Cu7Cl1O8 | 11.144 | 8 | −138.05469 |  | 0.0083 |
| VASP | r2scan+rvv10 (spin) | 500 | Cu7Cl1O8 | 11.144 | 8 | −138.06064 |  | 0.0421 |
| VASP | r2scan+rvv10 (spin) | 500 | Cu7Cl1O8 | 11.144 | 13 | −138.06842 |  | 0.0434 |
| VASP | r2scan+rvv10 (spin) | 600 | Cu7Cl1O8 | 11.144 | 40 | −138.02732 | 0.203 | 0.0459 |
| VASP | r2scan+rvv10 (spin) | 500 | Na3Ag1Cl4 | 21.967 | 8 | −65.69444 |  | 0.0060 |
| VASP | r2scan+rvv10 | 600 | Na3Ag1Cl4 | 21.201 | 5 | −65.72911 | 0.034 | 0.0009 |
| VASP | r2scan+rvv10 | 600 | Na3Ag1Cl4 | 21.201 | 20 | −65.74154 | 0.103 | 0.0002 |
| VASP | r2scan+rvv10 (spin) | 500 | Na5Cl6Li1 | 21.153 | 10 | −80.46149 |  | 0.0303 |
| VASP | r2scan+rvv10 | 600 | Na5Cl6Li1 | 20.565 | 8 | −80.49197 | 0.021 | 0.0051 |
| VASP | r2scan+rvv10 | 600 | Na5Cl6Li1 | 20.565 | 33 | −80.49394 | 0.132 | 0.0044 |
| VASP | r2scan+rvv10 (spin) | 500 | Li1Cu6Cl1O8 | 10.891 | 4 | −133.64813 |  | 0.0821 |
| VASP | r2scan+rvv10 (spin) | 600 | Li1Cu6Cl1O8 | 10.923 | 8 | −133.60394 | 0.043 | 0.0021 |
| VASP | r2scan+rvv10 | 500 | Li1Cu6Cl1O8 | 10.923 | 10 | −133.59124 |  | 0.0182 |
| VASP | r2scan+rvv10 (spin) | 500 | Li1Cu6Cl1O8 | 10.923 | 10 | −133.65014 |  | 0.0058 |
| VASP | r2scan+rvv10 (spin) | 500 | Li1Cu6Cl1O8 | 10.923 | 19 | −133.65004 |  | 0.0094 |
| VASP | r2scan+rvv10 (spin) | 500 | Li1Cu6Cl1O8 | 10.923 | 18 | −133.65003 |  | 0.0078 |
| VASP | r2scan+rvv10 (spin) | 600 | Li1Cu6Cl1O8 | 10.923 | 20 | −133.60243 | 0.018 | 0.0072 |
| VASP | r2scan+rvv10 (spin) | 500 | Na4Ag1Cl5 | 21.953 | 9 | −78.99298 |  | 0.0196 |
| VASP | r2scan+rvv10 | 600 | Na4Ag1Cl5 | 21.235 | 6 | −79.04038 | 0.027 | 0.0055 |
| VASP | r2scan+rvv10 | 600 | Na4Ag1Cl5 | 21.235 | 24 | −79.04190 | 0.128 | 0.0052 |
